# A search for the easiest hydrolysis for S1: Tl2GaRhF6

Its self-consistent runs, the preliminary ones and those for corrections included. Energies and band edges depend on the cutoff and k-points, and different programs and functionals share no zero
| Program | Functional | Cutoff (eV) | Cell | Å³/atom | k-points | Energy (eV) | Pressure (GPa) | Largest force (eV/Å) |
| --- | --- | --- | --- | --- | --- | --- | --- | --- |
| VASP | r2scan+rvv10 (spin) | 500 | Ga2Tl2F8 | 14.431 | 13 | −181.47778 |  | 0.1075 |
| VASP | r2scan+rvv10 | 600 | Ga2Tl2F8 | 14.122 | 9 | −181.47131 | 0.074 | 0.0128 |
| VASP | r2scan+rvv10 | 600 | Ga2Tl2F8 | 14.122 | 36 | −181.47145 | 0.056 | 0.0125 |
| VASP | r2scan+rvv10 (spin) | 500 | Tl3F6Rh1 | 18.293 | 10 | −217.01146 |  | 0.0482 |
| VASP | r2scan+rvv10 | 600 | Tl3F6Rh1 | 17.683 | 10 | −217.02921 | 0.094 | 0.0094 |
| VASP | r2scan+rvv10 | 600 | Tl3F6Rh1 | 17.683 | 39 | −217.02848 | 0.121 | 0.0089 |
| VASP | r2scan+rvv10 | 600 | O1H2 | 650.000 | 1 | −15.06425 | −0.002 | 0.0013 |
| VASP | r2scan+rvv10 | 600 | O1H2 | 650.000 | 1 | −15.06426 | −0.002 | 0.0012 |
| VASP | r2scan+rvv10 | 600 | F1H1 | 975.000 | 1 | −9.02222 | 0.001 | 0.0004 |
| VASP | r2scan+rvv10 (spin) | 500 | Ga2Tl6F12 | 17.694 | 6 | −418.75085 |  | 0.0577 |
| VASP | r2scan+rvv10 | 600 | Ga2Tl6F12 | 17.182 | 6 | −418.83006 | −0.026 | 0.0208 |
| VASP | r2scan+rvv10 | 600 | Ga2Tl6F12 | 17.182 | 21 | −418.82850 | −0.080 | 0.0215 |
| VASP | r2scan+rvv10 (spin) | 500 | Tl8H16F24 | 13.928 | 5 | −629.42820 |  | 0.1866 |
| VASP | r2scan+rvv10 | 600 | Tl8H16F24 | 13.089 | 5 | −629.57300 | 0.046 | 0.0402 |
| VASP | r2scan+rvv10 | 600 | Tl8H16F24 | 13.089 | 12 | −629.57288 | −0.062 | 0.0396 |
| VASP | r2scan+rvv10 (spin) | 500 | H2Rh2O4 | 8.233 | 20 | −84.31680 |  | 0.1325 |
| VASP | r2scan+rvv10 | 600 | H2Rh2O4 | 8.176 | 16 | −84.33187 | 0.057 | 0.0111 |
| VASP | r2scan+rvv10 | 600 | H2Rh2O4 | 8.176 | 60 | −84.33092 | 0.056 | 0.0094 |
| VASP | r2scan+rvv10 (spin) | 500 | F4H2Tl2 | 15.187 | 12 | −138.00341 |  | 0.0973 |
| VASP | r2scan+rvv10 | 600 | F4H2Tl2 | 14.861 | 6 | −138.00042 | −0.002 | 0.0174 |
| VASP | r2scan+rvv10 | 600 | F4H2Tl2 | 14.861 | 27 | −138.00140 | 0.016 | 0.0162 |
| VASP | r2scan+rvv10 (spin) | 500 | Rh2O4H2 | 8.267 | 20 | −84.30170 |  | 0.2050 |
| VASP | r2scan+rvv10 | 600 | Rh2O4H2 | 8.142 | 16 | −84.32309 | 0.261 | 0.0150 |
| VASP | r2scan+rvv10 | 600 | Rh2O4H2 | 8.142 | 60 | −84.32282 | 0.266 | 0.0167 |
| VASP | r2scan+rvv10 (spin) | 500 | Tl8H20F28 | 13.584 | 5 | −668.09107 |  | 0.1941 |
| VASP | r2scan+rvv10 | 600 | Tl8H20F28 | 12.686 | 4 | −668.26072 | 0.063 | 0.0386 |
| VASP | r2scan+rvv10 | 600 | Tl8H20F28 | 12.686 | 14 | −668.26224 | 0.019 | 0.0414 |
| VASP | r2scan+rvv10 (spin) | 500 | Tl4Rh2F10 | 17.123 | 9 | −315.18720 |  | 0.0420 |
| VASP | r2scan+rvv10 | 600 | Tl4Rh2F10 | 16.510 | 7 | −315.23849 | 0.071 | 0.0156 |
| VASP | r2scan+rvv10 | 600 | Tl4Rh2F10 | 16.510 | 23 | −315.23942 | 0.062 | 0.0157 |
| VASP | r2scan+rvv10 (spin) | 500 | Tl2H6F8 | 14.034 | 6 | −176.50273 |  | 0.2128 |
| VASP | r2scan+rvv10 | 600 | Tl2H6F8 | 12.476 | 6 | −176.69040 | −0.015 | 0.0053 |
| VASP | r2scan+rvv10 | 600 | Tl2H6F8 | 12.492 | 6 | −176.69008 | 0.001 | 0.0012 |
| VASP | r2scan+rvv10 | 600 | Tl2H6F8 | 12.492 | 16 | −176.69041 | −0.071 | 0.0008 |
